# Thermoelectric transport: Mg2SbP3O12, polymorph S4

The nominal charges in Mg2SbP3O12 are Mg +2, Sb +5, P +5 and O -2.

Seebeck coefficient from the bands alone at 300 K, by net doping, for S4 with a gap of 7.10 eV, in μV/K (VASP, r²SCAN without spin–orbit coupling; BoltzTraP2; ± is the largest change with a tenth of the k-points left out)
| State | Carriers | 10¹⁸ per cm³ | 10¹⁹ | 10²⁰ | 10¹⁹, with the rate following the density of states |
| --- | --- | --- | --- | --- | --- |
| S4 | holes (too heavy for band transport) | +674 | +476 ± 3 | +277 | +457 |
| S4 | electrons | −566 | −368 ± 1 | −176 | −324 |

No power factor or zT
Neither is given for holes and electrons, since their scattering wasn't calculated.
